# Phonons of Na2O in DFT: CsNa5O3

Calculated with VASP (r²SCAN+rVV10) and phonopy.

## The displacements

| Run | Atom | Displacement (Å) | Energy above the undisplaced cell (meV) | Restoring force over displacement (eV/Å²) | Electronic steps |
| --- | --- | --- | --- | --- | --- |
| 1 | O 1 | 0.0107 0.0160 −0.0053 | 1.27 | 6.228 | 14 |
| 2 | Na 21 | 0.0107 0.0160 −0.0053 | 1.00 | 4.802 | 14 |
| 3 | Na 21 | −0.0107 −0.0160 0.0053 | 0.99 | 4.279 | 12 |
| 4 | O 1 | −0.0107 −0.0160 0.0053 | 1.27 | 6.229 | 14 |

## The run that the report quotes

```
DAV:   8    -0.330637811646E+03    0.32881E-04   -0.16025E-06   384   0.131E-02    0.236E-03
DAV:   9    -0.330637754878E+03    0.56768E-04   -0.14004E-06   360   0.572E-03    0.762E-04
DAV:  10    -0.330637748280E+03    0.65972E-05   -0.50593E-07   328   0.446E-03    0.356E-04
DAV:  11    -0.330637745597E+03    0.26837E-05   -0.11298E-07   328   0.248E-03    0.216E-04
DAV:  12    -0.330637742369E+03    0.32276E-05   -0.70934E-08   328   0.140E-03    0.146E-04
DAV:  13    -0.330637740293E+03    0.20764E-05   -0.17443E-08   312   0.783E-04    0.699E-05
DAV:  14    -0.330637738827E+03    0.14659E-05   -0.71555E-09   304   0.460E-04
   1 F= -.33063774E+03 E0= -.33063774E+03  d E =-.452594E-17
```

```
  FREE ENERGIE OF THE ION-ELECTRON SYSTEM (eV)
  ---------------------------------------------------
  free  energy   TOTEN  =      -330.63773883 eV

  energy  without entropy=     -330.63773883  energy(sigma->0) =     -330.63773883
 POSITION                                       TOTAL-FORCE (eV/Angst)
 -----------------------------------------------------------------------------------
      5.44871      8.17306     -2.72435         0.066599      0.099869     -0.033302
      0.00000      2.72970      2.72970         0.001559     -0.001865     -0.005826
     -0.00000      5.45940      5.45940        -0.000558     -0.003569      0.000365
     -0.00000      8.18910      8.18910         0.001701     -0.006551      0.008124
      2.72970     10.91880      8.18910        -0.000767      0.002553     -0.003648
      2.72970      2.72970      5.45940        -0.000618      0.004032     -0.003784
      2.72970      5.45940      8.18910         0.004747     -0.000063     -0.000244
      2.72970      8.18910     10.91880         0.000042     -0.001739      0.000567
      5.45940     10.91880     10.91880         0.001678     -0.001689     -0.004469
     -2.72970      5.45940      8.18910        -0.009926     -0.009616      0.000333
      2.72970      5.45940      2.72970         0.000029     -0.001731      0.000590
      2.72970      8.18910      5.45940         0.004607     -0.000105     -0.001615
      0.00000      5.45940     10.91880        -0.000575      0.000560     -0.000231
      5.45940      5.45940      5.45940         0.001541     -0.008003      0.008206
      5.45940      8.18910      8.18910        -0.000502     -0.002073      0.000218
     -2.72970      2.72970      5.45940        -0.004627      0.004542      0.005810
      5.45940      8.18910      2.72970        -0.000479      0.000689      0.001116
      0.00000      2.72970      8.18910        -0.002996      0.001592     -0.000529
      8.18910      8.18910      5.45940        -0.010148     -0.009806     -0.001085
      8.18910     10.91880      8.18910        -0.004710      0.003149      0.006001
      1.36485      1.36485      1.36485        -0.000746     -0.012261      0.002601
      1.36485      4.09455      4.09455        -0.007619     -0.001417      0.000347
      1.36485      6.82425      6.82425        -0.001474      0.002339     -0.000366
      1.36485      9.55395      9.55395        -0.009135      0.001312     -0.000930
     -1.36485      4.09455     12.28365         0.000395     -0.000698      0.001558
      4.09455      4.09455      6.82425        -0.012928     -0.008919      0.004822
      4.09455      6.82425      9.55395         0.006776      0.001829     -0.001589
      4.09455      9.55395     12.28365         0.008361      0.003170      0.003137
      1.36485      9.55395      4.09455         0.001589     -0.009279      0.001052
     -1.36485      6.82425      9.55395         0.009320      0.001985     -0.002126
      4.09455      6.82425      4.09455         0.007399      0.000613      0.001219
      4.09455      9.55395      6.82425        -0.007587     -0.002657     -0.000023
      1.36485      6.82425     12.28365        -0.007634     -0.001698     -0.003195
      6.82425      6.82425      6.82425         0.001525      0.004684     -0.001774
      6.82425      9.55395      9.55395        -0.007558      0.002960     -0.000087
     -1.36485      4.09455      6.82425        -0.004581      0.002305     -0.000577
      6.82425      9.55395      4.09455         0.010628     -0.000086     -0.000572
      1.36485      4.09455      9.55395         0.009105     -0.001582      0.002188
      4.09455      6.82425     -1.36485        -0.019459     -0.016475      0.008216
     -1.36485      1.36485      4.09455        -0.000330     -0.002121     -0.000806
      4.09455      4.09455      4.09455         0.006841     -0.002397     -0.001429
      4.09455      6.82425      6.82425        -0.001542      0.002516     -0.000393
      4.09455      9.55395      9.55395         0.008368      0.002464      0.000827
      4.09455     12.28365     12.28365        -0.017403     -0.012596     -0.002166
      1.36485      6.82425     15.01335        -0.001710     -0.010793      0.006844
      1.36485      4.09455      1.36485        -0.007530      0.003535     -0.000806
      1.36485      6.82425      4.09455        -0.009182      0.001300      0.002350
      1.36485      9.55395      6.82425         0.003202     -0.012758      0.004462
     -1.36485      4.09455      9.55395        -0.005329     -0.000598      0.003337
      6.82425      6.82425      4.09455        -0.006620      0.001459      0.001818
      6.82425      9.55395      6.82425         0.011423     -0.001429     -0.001073
      1.36485      4.09455     12.28365        -0.000426     -0.001927     -0.000857
     -1.36485      6.82425      6.82425         0.001425      0.004920     -0.001824
      4.09455      6.82425      1.36485         0.008353      0.002182     -0.002741
      4.09455      9.55395      4.09455        -0.006773     -0.001183     -0.001724
      1.36485      6.82425      9.55395        -0.008506      0.001010     -0.002685
      4.09455      4.09455      9.55395        -0.014308     -0.009854      0.004935
     -1.36485      4.09455      4.09455         0.008401     -0.000754     -0.000560
      1.36485      1.36485      4.09455         0.000292     -0.000508      0.001534
      1.36485      4.09455      6.82425         0.008377      0.001232      0.000454
 -----------------------------------------------------------------------------------
    total drift:                               -0.000340     -0.000763      0.000244
```

## Frequencies at the wave vectors that the supercell holds, in THz

(−0.200, 0.100, −0.300): 3.55 4.08 5.49 7.06 7.68 8.03 9.60 9.63 12.68

(0.000, 0.500, 0.500): 3.72 4.33 4.33 7.84 7.84 9.73 9.73 10.04 11.32

(0.300, −0.150, −0.050): 3.99 4.76 6.20 6.69 7.08 8.09 9.46 9.70 12.29

(−0.500, 0.250, −0.250): 4.00 4.08 6.76 6.76 8.80 9.12 9.80 10.39 10.39

(0.400, −0.200, −0.400): 4.03 4.49 5.91 7.21 8.50 8.62 9.71 10.01 11.28

Further known sources of error: the mesh of k-points or wave vectors.
